# The linear electro-optic effect: RbCu2BO3, polymorph S3

The nominal charges in RbCu2BO3 are Rb +1, Cu +1, B +3 and O -2.

The modes are from r²SCAN+rVV10, and the response to a field from r²SCAN, in our DFT code.

A field changes the inverse of ε∞ by r times the field, which is the linear electro-optic effect. In a field too fast for the crystal to change its shape, r has two parts. The electrons' is −4d/n⁴ along a principal axis, from the second-harmonic tensor d that was calculated with the piezoelectricity. In pm/V, with the light's pairs xx, yy, zz, yz, xz and xy as rows and the field along x, y and z as columns, it is:

```
 0.000   0.000   0.000
 0.000   0.000   0.000
 0.000   0.000   0.000
-0.450   0.000   0.000
 0.000  -0.470   0.000
 0.000   0.000  -0.539
```

The ions' part comes from modes that both carry a dipole p and have a Raman tensor R. A field E moves the mode by p·E/ω², which changes ε∞ by 4πR/V times that. The dipoles and tensors are those calculated for the infrared and Raman spectra. Each mode gives the following to r₆₃, the largest entry of the whole, and to its own largest entry, in pm/V:

| cm⁻¹ | Symmetry | Size of p (e/√amu) | Size of R (Å²/√amu) | To r₆₃ | Its largest |
| --- | --- | --- | --- | --- | --- |
| 43.1 | B3 | 0.0171 | 0.047 | 0.0000 | 0.0178 |
| 44.1 | B1 | 0.0796 | 0.197 | -0.3965 | 0.3965 |
| 51.0 | B2 | 0.0344 | 0.111 | 0.0000 | 0.0632 |
| 55.3 | B2 | 0.0806 | 0.452 | 0.0000 | 0.5118 |
| 58.3 | B1 | 0.0324 | 0.346 | -0.1624 | 0.1624 |
| 60.7 | B3 | 0.0927 | 0.003 | 0.0000 | 0.0036 |
| 62.7 | B2 | 0.1957 | 0.120 | 0.0000 | 0.2574 |
| 73.4 | B1 | 0.0891 | 0.199 | 0.1620 | 0.1620 |
| 79.2 | B2 | 0.0299 | 0.245 | 0.0000 | 0.0502 |
| 89.2 | B3 | 0.1182 | 0.066 | 0.0000 | 0.0406 |
| 103.5 | B1 | 0.2549 | 0.098 | -0.1149 | 0.1149 |
| 109.9 | B3 | 0.1060 | 0.054 | 0.0000 | 0.0195 |
| 111.6 | B2 | 0.0880 | 0.112 | 0.0000 | 0.0340 |
| 117.0 | B1 | 0.0058 | 0.363 | -0.0075 | 0.0075 |
| 120.0 | B3 | 0.0451 | 1.641 | 0.0000 | 0.2112 |
| 120.8 | B2 | 0.0007 | 0.105 | 0.0000 | 0.0002 |
| 127.7 | B3 | 0.1593 | 0.248 | 0.0000 | 0.0996 |
| 128.3 | B1 | 0.0108 | 0.415 | 0.0135 | 0.0135 |
| 130.1 | B2 | 0.0976 | 0.005 | 0.0000 | 0.0012 |
| 130.5 | B1 | 0.0103 | 0.017 | -0.0005 | 0.0005 |
| 141.8 | B2 | 0.1235 | 0.419 | 0.0000 | 0.1107 |
| 150.1 | B2 | 0.0412 | 0.340 | 0.0000 | 0.0267 |
| 151.0 | B1 | 0.1129 | 0.293 | 0.0716 | 0.0716 |
| 168.4 | B3 | 0.0929 | 0.141 | 0.0000 | 0.0190 |
| 170.9 | B1 | 0.1673 | 0.128 | 0.0360 | 0.0360 |
| 186.4 | B2 | 0.1059 | 0.614 | 0.0000 | 0.0805 |
| 189.0 | B1 | 0.0064 | 0.528 | 0.0046 | 0.0046 |
| 191.4 | B2 | 0.1718 | 0.142 | 0.0000 | 0.0286 |
| 205.9 | B3 | 0.3935 | 0.213 | 0.0000 | 0.0814 |
| 215.3 | B1 | 0.0027 | 0.194 | -0.0006 | 0.0006 |
| 227.3 | B2 | 0.0828 | 0.651 | 0.0000 | 0.0448 |
| 238.6 | B3 | 0.3748 | 0.459 | 0.0000 | 0.1243 |
| 265.8 | B3 | 0.0707 | 0.026 | 0.0000 | 0.0011 |
| 282.5 | B1 | 0.0961 | 0.145 | 0.0086 | 0.0086 |
| 334.7 | B3 | 0.1349 | 0.679 | 0.0000 | 0.0337 |
| 373.3 | B3 | 0.0670 | 0.649 | 0.0000 | 0.0128 |
| 394.4 | B1 | 0.6704 | 0.039 | -0.0084 | 0.0084 |
| 397.6 | B2 | 0.1268 | 0.370 | 0.0000 | 0.0128 |
| 461.5 | B1 | 0.2001 | 0.017 | -0.0008 | 0.0008 |
| 469.2 | B2 | 0.4422 | 0.016 | 0.0000 | 0.0013 |
| 486.5 | B3 | 0.0974 | 0.573 | 0.0000 | 0.0097 |
| 503.2 | B1 | 0.1686 | 0.059 | 0.0019 | 0.0019 |
| 591.4 | B2 | 0.6348 | 0.212 | 0.0000 | 0.0165 |
| 653.1 | B3 | 0.4000 | 0.160 | 0.0000 | 0.0062 |
| 659.6 | B1 | 0.0791 | 0.485 | 0.0044 | 0.0044 |
| 679.6 | B3 | 0.1973 | 0.629 | 0.0000 | 0.0111 |
| 683.8 | B2 | 0.0211 | 0.265 | 0.0000 | 0.0005 |
| 715.8 | B1 | 0.1612 | 0.096 | 0.0015 | 0.0015 |
| 718.6 | B2 | 0.4517 | 0.111 | 0.0000 | 0.0042 |
| 732.7 | B2 | 0.1793 | 0.113 | 0.0000 | 0.0016 |
| 741.9 | B3 | 0.1868 | 0.852 | 0.0000 | 0.0119 |
| 754.3 | B1 | 0.4820 | 0.018 | 0.0007 | 0.0007 |
| 982.5 | B3 | 0.0711 | 0.346 | 0.0000 | 0.0010 |
| 985.6 | B2 | 0.4186 | 0.191 | 0.0000 | 0.0035 |
| 991.5 | B1 | 0.2011 | 0.761 | 0.0077 | 0.0077 |
| 1187.3 | B2 | 2.0243 | 0.724 | 0.0000 | 0.0447 |
| 1203.3 | B1 | 1.3303 | 1.014 | -0.0459 | 0.0459 |
| 1232.5 | B3 | 0.7040 | 0.506 | 0.0000 | 0.0097 |
| 1323.1 | B1 | 1.8376 | 0.910 | 0.0471 | 0.0471 |
| 1336.4 | B2 | 1.5938 | 0.633 | 0.0000 | 0.0243 |
| 1373.8 | B3 | 0.7166 | 0.274 | 0.0000 | 0.0043 |

Together with the electrons' part, the tensor at zero strain is:

```
 0.000   0.000   0.000
 0.000   0.000   0.000
 0.000   0.000   0.000
-0.625   0.000   0.000
 0.000  -0.792   0.000
 0.000   0.000  -0.917
```

So r₆₃ is -0.539 from the electrons plus -0.378 from the ions, or -0.917 pm/V. The bound on d gives an error of 0.023, an error of 0.264 Å² in each atom's Raman slopes 0.146, the tests of the frequencies 0.001 and the error of ε∞ 0.010, which is 0.148 in quadrature. A slow field also strains the crystal, which adds a part that isn't included. The light's frequency is taken as zero.

The error bars are numerical, and rounded up. They leave out the functional's own error, which is usually the larger, and all effects of temperature.
